# Phonons of ZnTe in DFT: Ce2Zn3Te4F6

Calculated with VASP (r²SCAN+rVV10) and phonopy.

## The displacements

| Run | Atom | Displacement (Å) | Energy above the undisplaced cell (meV) | Restoring force over displacement (eV/Å²) | Electronic steps |
| --- | --- | --- | --- | --- | --- |
| 1 | Zn 1 | 0.0115 0.0115 0.0115 | 1.18 | 5.745 | 5 |
| 2 | Te 17 | 0.0115 0.0115 0.0115 | 1.54 | 7.644 | 5 |
| 3 | Zn 1 | −0.0115 −0.0115 −0.0115 | 1.12 | 5.306 | 5 |
| 4 | Te 17 | −0.0115 −0.0115 −0.0115 | 1.60 | 8.038 | 5 |

## The run that the report quotes

```
       N       E                     dE             d eps       ncg     rms          rms(c)
DAV:   1    -0.556885088352E+03   -0.55689E+03   -0.45506E-06   832   0.271E-02    0.227E-03
DAV:   2    -0.556885088264E+03    0.87763E-07   -0.29574E-07   928   0.750E-03    0.159E-03
DAV:   3    -0.556885088233E+03    0.30494E-07   -0.26678E-07   944   0.879E-03    0.580E-04
DAV:   4    -0.556885088300E+03   -0.66571E-07   -0.26456E-07   888   0.539E-03    0.361E-04
DAV:   5    -0.556885088310E+03   -0.98007E-08   -0.15911E-07   896   0.367E-03
   1 F= -.55688509E+03 E0= -.55688509E+03  d E =-.173799E-15
```

```
  FREE ENERGIE OF THE ION-ELECTRON SYSTEM (eV)
  ---------------------------------------------------
  free  energy   TOTEN  =      -556.88508831 eV

  energy  without entropy=     -556.88508831  energy(sigma->0) =     -556.88508831
 POSITION                                       TOTAL-FORCE (eV/Angst)
 -----------------------------------------------------------------------------------
      3.04505      3.04505      3.04505        -0.043866     -0.043866     -0.043866
      3.04505      6.09009      6.09009         0.010056     -0.015713     -0.015713
     -3.04505      3.04505      3.04505        -0.002438      0.001121      0.001121
     -3.04505      6.09009      6.09009         0.002765      0.000815      0.000815
      6.09009      3.04505      6.09009        -0.015713      0.010056     -0.015713
      0.00000      0.00000      3.04505         0.000815      0.000815      0.002765
      0.00000      3.04505      6.09009         0.000159     -0.000384     -0.000099
      0.00000      6.09009      9.13514        -0.000099      0.000159     -0.000384
      3.04505     -3.04505      3.04505         0.001121     -0.002438      0.001121
      3.04505      0.00000      6.09009        -0.000384      0.000159     -0.000099
      3.04505      3.04505      9.13514         0.001121      0.001121     -0.002438
      3.04505      6.09009     12.18019        -0.000384     -0.000099      0.000159
      6.09009     -3.04505      6.09009         0.000815      0.002765      0.000815
      6.09009     -0.00000      9.13514         0.000159     -0.000099     -0.000384
      6.09009      3.04505     12.18019        -0.000099     -0.000384      0.000159
      0.00000     -0.00000      9.13514        -0.015713     -0.015713      0.010056
      4.55602      4.55602      4.55602         0.092819      0.092819      0.092819
     -1.52252      1.52252      1.52252         0.002348     -0.008456     -0.008456
     -1.52252      4.56757      4.56757        -0.000251     -0.001600     -0.001600
     -1.52252      7.61262      7.61262        -0.002543     -0.006174     -0.006174
      1.52252     -1.52252      1.52252        -0.008456      0.002348     -0.008456
      1.52252      1.52252      4.56757        -0.006174     -0.006174     -0.002543
      1.52252      4.56757      7.61262        -0.000713     -0.000082      0.001681
      1.52252      7.61262     10.65766         0.001681     -0.000713     -0.000082
      4.56757     -1.52252      4.56757        -0.001600     -0.000251     -0.001600
      4.56757      1.52252      7.61262        -0.000082     -0.000713      0.001681
      4.56757      4.56757     10.65766        -0.001600     -0.001600     -0.000251
     -1.52252      1.52252      7.61262        -0.000082      0.001681     -0.000713
      7.61262     -1.52252      7.61262        -0.006174     -0.002543     -0.006174
      7.61262      1.52252     10.65766        -0.000713      0.001681     -0.000082
      1.52252     -1.52252      7.61262         0.001681     -0.000082     -0.000713
      1.52252      1.52252     10.65766        -0.008456     -0.008456      0.002348
 -----------------------------------------------------------------------------------
    total drift:                                0.000587      0.000581      0.000729
```

## Frequencies at the wave vectors that the supercell holds, in THz

(0.000, −0.250, 0.250): 1.49 2.16 3.42 5.21 5.29 5.65

(0.500, 0.500, −0.000): 1.65 1.65 4.35 5.29 5.29 5.47

Further known sources of error: the phonons' missing dipole–dipole term.
